# A search for the easiest sulfiding for S74: Li2Pb3XeO9

Its self-consistent runs, the preliminary ones and those for corrections included. Energies and band edges depend on the cutoff and k-points, and different programs and functionals share no zero
| Program | Functional | Cutoff (eV) | Cell | Å³/atom | k-points | Energy (eV) | Pressure (GPa) | Largest force (eV/Å) |
| --- | --- | --- | --- | --- | --- | --- | --- | --- |
| VASP | r2scan+rvv10 (spin) | 500 | O8 | 12.975 | 12 | −45.84282 |  | 0.6843 |
| VASP | r2scan+rvv10 (spin) | 600 | O8 | 16.455 | 12 | −46.56322 | 0.073 | 0.0369 |
| VASP | r2scan+rvv10 (spin) | 600 | O8 | 16.382 | 9 | −46.56355 | 0.006 | 0.0039 |
| VASP | r2scan+rvv10 | 500 | O8 | 16.382 | 9 | −40.87446 |  | 0.2175 |
| VASP | r2scan+rvv10 (spin) | 500 | O8 | 16.382 | 9 | −46.54379 |  | 0.1064 |
| VASP | r2scan+rvv10 (spin) | 500 | O8 | 16.382 | 9 | −46.54180 |  | 0.0977 |
| VASP | r2scan+rvv10 (spin) | 500 | O16 | 16.382 | 9 | −93.07050 |  | 0.0945 |
| VASP | r2scan+rvv10 (spin) | 500 | O16 | 16.382 | 10 | −93.08611 |  | 0.0901 |
| VASP | r2scan+rvv10 (spin) | 600 | O8 | 16.382 | 26 | −46.56329 | −0.103 | 0.0045 |
| VASP | r2scan+rvv10 (spin) | 500 | O8 | 12.975 | 24 | −45.84319 |  | 0.6848 |
| VASP | r2scan+rvv10 (spin) | 500 | O8 | 12.975 | 24 | −46.15198 |  | 0.6853 |
| VASP | r2scan+rvv10 (spin) | 500 | O16 | 12.975 | 22 | −92.15458 |  | 0.7489 |
| VASP | r2scan+rvv10 (spin) | 500 | Xe4 | 72.610 | 8 | −93.58586 |  | 0.0000 |
| VASP | r2scan+rvv10 | 600 | Xe4 | 57.810 | 4 | −93.69033 | −0.002 | 0.0000 |
| VASP | r2scan+rvv10 | 600 | Xe4 | 57.743 | 8 | −93.69119 | −0.000 | 0.0000 |
| VASP | r2scan+rvv10 | 600 | Xe4 | 57.743 | 16 | −93.69341 | −0.006 | 0.0000 |
| VASP | r2scan+rvv10 (spin) | 500 | Pb4O8 | 13.766 | 12 | −280.52126 |  | 0.0441 |
| VASP | r2scan+rvv10 | 600 | Pb4O8 | 13.588 | 16 | −280.52996 | −0.017 | 0.0040 |
| VASP | r2scan+rvv10 | 600 | Pb4O8 | 13.588 | 63 | −280.52738 | −0.107 | 0.0038 |
| VASP | r2scan+rvv10 (spin) | 500 | Li4Pb2O6 | 10.716 | 14 | −181.44897 |  | 0.0683 |
| VASP | r2scan+rvv10 | 600 | Li4Pb2O6 | 10.534 | 10 | −181.46928 | 0.095 | 0.0330 |
| VASP | r2scan+rvv10 | 600 | Li4Pb2O6 | 10.534 | 55 | −181.47523 | 0.113 | 0.0326 |
| VASP | r2scan+rvv10 | 600 | S1H2 | 650.000 | 1 | −14.82476 | −0.001 | 0.0001 |
| VASP | r2scan+rvv10 | 600 | O1H2 | 650.000 | 1 | −15.06425 | −0.002 | 0.0013 |
| VASP | r2scan+rvv10 | 600 | O1H2 | 650.000 | 1 | −15.06426 | −0.002 | 0.0012 |
| VASP | r2scan+rvv10 (spin) | 500 | Pb8O12 | 15.664 | 10 | −536.53591 |  | 0.0644 |
| VASP | r2scan+rvv10 | 600 | Pb8O12 | 15.383 | 8 | −536.56795 | 0.025 | 0.0063 |
| VASP | r2scan+rvv10 | 600 | Pb8O12 | 15.383 | 26 | −536.56820 | 0.002 | 0.0074 |
| VASP | r2scan+rvv10 (spin) | 500 | Li8S4O16 | 11.763 | 8 | −213.84761 |  | 0.1291 |
| VASP | r2scan+rvv10 | 600 | Li8S4O16 | 11.440 | 6 | −214.01570 | 0.088 | 0.0213 |
| VASP | r2scan+rvv10 | 600 | Li8S4O16 | 11.440 | 22 | −214.01426 | −0.037 | 0.0200 |
